# A comparison of methods: TiBe2Se3O10 (part 2 of 2)

The nominal charges in TiBe2Se3O10 are Ti +4, Be +2, Se +4 and O -2.

VASP's OUTCAR for polymorph S13, relaxed in r2SCAN+rVV10
  FREE ENERGIE OF THE ION-ELECTRON SYSTEM (eV)
  ---------------------------------------------------
  free  energy   TOTEN  =      -305.18062837 eV
  energy  without entropy=     -305.18062837  energy(sigma->0) =     -305.18062837
  in kB      -3.15564    -3.44988    -3.46556     0.10734    -0.09247    -0.03172
  external pressure =       -3.36 kB  Pullay stress =        0.00 kB
 VOLUME and BASIS-vectors are now :
 -----------------------------------------------------------------------------
  energy-cutoff  :      600.00
  volume of cell :      417.00
      direct lattice vectors                 reciprocal lattice vectors
     4.699570829  0.001932052  0.008323671     0.212821938 -0.047202272 -0.009680006
     1.474443166  6.646024827  0.008923496    -0.000022372  0.150500792 -0.022302045
     1.046473944  1.979303874 13.355877970    -0.000132620 -0.000071137  0.074894334
  length of vectors
     4.699578597  6.807621338 13.542238659     0.218208465  0.152144241  0.074894485

VASP's OUTCAR for polymorph S15, relaxed in r2SCAN+D3(BJ)
  FREE ENERGIE OF THE ION-ELECTRON SYSTEM (eV)
  ---------------------------------------------------
  free  energy   TOTEN  =      -626.19240521 eV
  energy  without entropy=     -626.19240521  energy(sigma->0) =     -626.19240521
 Edisp (eV)   -4.88635
  in kB      -3.00924    -3.10656    -3.17082     0.00133     0.08446     0.10182
  external pressure =       -3.10 kB  Pullay stress =        0.00 kB
 VOLUME and BASIS-vectors are now :
 -----------------------------------------------------------------------------
  energy-cutoff  :      600.00
  volume of cell :      843.28
      direct lattice vectors                 reciprocal lattice vectors
     7.404030080 -0.000766776 -0.000967840     0.135072613  0.044387819  0.049237555
    -2.965991238  9.026563832 -0.000920011     0.000015782  0.110792672  0.032955153
    -3.366675627 -3.753074362 12.619157535     0.000010361  0.000011482  0.079250772
  length of vectors
     7.404030183  9.501366190 13.589084179     0.150463371  0.115590045  0.079250773

VASP's OUTCAR for polymorph S15, relaxed in r2SCAN+D4
  FREE ENERGIE OF THE ION-ELECTRON SYSTEM (eV)
  ---------------------------------------------------
  free  energy   TOTEN  =      -625.91012851 eV
  energy  without entropy=     -625.91012851  energy(sigma->0) =     -625.91012851
  Edisp (eV):   -4.58772
  in kB      -3.11124    -3.21737    -3.33043    -0.01523     0.11925     0.11069
  external pressure =       -3.22 kB  Pullay stress =        0.00 kB
 VOLUME and BASIS-vectors are now :
 -----------------------------------------------------------------------------
  energy-cutoff  :      600.00
  volume of cell :      846.35
      direct lattice vectors                 reciprocal lattice vectors
     7.412660361 -0.002048008 -0.002656897     0.134934223  0.044340795  0.049213360
    -2.971007701  9.040213107  0.000820459     0.000042360  0.110627796  0.032908818
    -3.372830533 -3.756461678 12.632235732     0.000028378  0.000002141  0.079170764
  length of vectors
     7.412661120  9.515899351 13.603689563     0.150317349  0.115418809  0.079170769

VASP's OUTCAR for polymorph S15, relaxed in r2SCAN+rVV10
  FREE ENERGIE OF THE ION-ELECTRON SYSTEM (eV)
  ---------------------------------------------------
  free  energy   TOTEN  =      -610.30852991 eV
  energy  without entropy=     -610.30852991  energy(sigma->0) =     -610.30852991
  in kB      -3.09151    -2.92750    -2.99877     0.04138    -0.07573    -0.03077
  external pressure =       -3.01 kB  Pullay stress =        0.00 kB
 VOLUME and BASIS-vectors are now :
 -----------------------------------------------------------------------------
  energy-cutoff  :      600.00
  volume of cell :      836.70
      direct lattice vectors                 reciprocal lattice vectors
     7.385448724 -0.016543076  0.003849570     0.135475010  0.044333328  0.049270088
    -2.937458789  9.000886573 -0.022062003     0.000232141  0.111256185  0.032744073
    -3.371847346 -3.702022936 12.602454625    -0.000040976  0.000181224  0.079391893
  length of vectors
     7.385468255  9.468110158 13.560832973     0.150819309  0.115974855  0.079392111

VASP's OUTCAR for polymorph S7, relaxed in r2SCAN+D3(BJ)
  FREE ENERGIE OF THE ION-ELECTRON SYSTEM (eV)
  ---------------------------------------------------
  free  energy   TOTEN  =      -313.04894895 eV
  energy  without entropy=     -313.04894895  energy(sigma->0) =     -313.04894895
 Edisp (eV)   -2.48463
  in kB      -2.95473    -2.92408    -2.96237    -0.00759     0.02111    -0.06783
  external pressure =       -2.95 kB  Pullay stress =        0.00 kB
 VOLUME and BASIS-vectors are now :
 -----------------------------------------------------------------------------
  energy-cutoff  :      600.00
  volume of cell :      413.27
      direct lattice vectors                 reciprocal lattice vectors
     6.720834957 -0.005996978 -0.003168545     0.148867375  0.046604568  0.073715436
    -2.549300269  8.147543170 -0.002782248     0.000132301  0.122794247  0.048217866
    -2.812133345 -2.962419877  7.551976080     0.000062508  0.000064793  0.132464366
  length of vectors
     6.720838380  8.537060344  8.585823676     0.172532451  0.131921974  0.132464397

VASP's OUTCAR for polymorph S7, relaxed in r2SCAN+D4
  FREE ENERGIE OF THE ION-ELECTRON SYSTEM (eV)
  ---------------------------------------------------
  free  energy   TOTEN  =      -312.89633804 eV
  energy  without entropy=     -312.89633804  energy(sigma->0) =     -312.89633804
  Edisp (eV):   -2.32601
  in kB      -2.81882    -2.82214    -2.78458    -0.02118     0.01511    -0.06806
  external pressure =       -2.81 kB  Pullay stress =        0.00 kB
 VOLUME and BASIS-vectors are now :
 -----------------------------------------------------------------------------
  energy-cutoff  :      600.00
  volume of cell :      414.28
      direct lattice vectors                 reciprocal lattice vectors
     6.724173244 -0.011549677 -0.005488869     0.148857533  0.046659635  0.073773761
    -2.557280938  8.165011801 -0.004147048     0.000249926  0.122576579  0.048247800
    -2.813696356 -2.967768542  7.554378245     0.000108294  0.000101192  0.132453656
  length of vectors
     6.724185403  8.556115983  8.590294988     0.172563769  0.131730522  0.132453739

VASP's OUTCAR for polymorph S7, relaxed in r2SCAN+rVV10
  FREE ENERGIE OF THE ION-ELECTRON SYSTEM (eV)
  ---------------------------------------------------
  free  energy   TOTEN  =      -305.15063362 eV
  energy  without entropy=     -305.15063362  energy(sigma->0) =     -305.15063362
  in kB      -3.07786    -2.83437    -3.29935    -0.06499    -0.02316     0.01707
  external pressure =       -3.07 kB  Pullay stress =        0.00 kB
 VOLUME and BASIS-vectors are now :
 -----------------------------------------------------------------------------
  energy-cutoff  :      600.00
  volume of cell :      412.09
      direct lattice vectors                 reciprocal lattice vectors
     6.715934409 -0.002815999  0.025067036     0.148656397  0.051248492  0.070917923
    -2.805875508  8.109892880  0.021032247    -0.000130216  0.123134788  0.048720121
    -2.569644694 -2.988395315  7.545975043    -0.000493460 -0.000513446  0.132149603
  length of vectors
     6.715981781  8.581593223  8.513243786     0.172494882  0.132422970  0.132151521

VASP's OUTCAR for polymorph S8, relaxed in r2SCAN+D3(BJ)
  FREE ENERGIE OF THE ION-ELECTRON SYSTEM (eV)
  ---------------------------------------------------
  free  energy   TOTEN  =      -469.61512301 eV
  energy  without entropy=     -469.61512301  energy(sigma->0) =     -469.61512301
 Edisp (eV)   -3.68407
  in kB      -2.80406    -2.81783    -2.70975     0.01851    -0.07260     0.04617
  external pressure =       -2.78 kB  Pullay stress =        0.00 kB
 VOLUME and BASIS-vectors are now :
 -----------------------------------------------------------------------------
  energy-cutoff  :      600.00
  volume of cell :      627.57
      direct lattice vectors                 reciprocal lattice vectors
     4.668808283 -0.001459850  0.003399425     0.214174878 -0.036152748  0.001699662
     1.117486941  6.620032836 -0.003088642     0.000060451  0.151037975 -0.018161684
     0.250952920  2.441166233 20.302301215    -0.000035852  0.000029031  0.049252453
  length of vectors
     4.668809749  6.713689102 20.450078351     0.217211391  0.152126001  0.049252474

VASP's OUTCAR for polymorph S8, relaxed in r2SCAN+D4
  FREE ENERGIE OF THE ION-ELECTRON SYSTEM (eV)
  ---------------------------------------------------
  free  energy   TOTEN  =      -469.39109128 eV
  energy  without entropy=     -469.39109128  energy(sigma->0) =     -469.39109128
  Edisp (eV):   -3.44885
  in kB      -2.92368    -2.91989    -2.79390    -0.00296    -0.09753     0.06965
  external pressure =       -2.88 kB  Pullay stress =        0.00 kB
 VOLUME and BASIS-vectors are now :
 -----------------------------------------------------------------------------
  energy-cutoff  :      600.00
  volume of cell :      629.62
      direct lattice vectors                 reciprocal lattice vectors
     4.670254203 -0.005008781  0.005718904     0.214080650 -0.035937472  0.001563635
     1.112808539  6.628704330 -0.007609234     0.000183804  0.150807503 -0.018018981
     0.259243618  2.428934138 20.331291034    -0.000060149  0.000066550  0.049178084
  length of vectors
     4.670260391  6.721467239 20.477507745     0.217081716  0.151880284  0.049178166

VASP's OUTCAR for polymorph S8, relaxed in r2SCAN+rVV10
  FREE ENERGIE OF THE ION-ELECTRON SYSTEM (eV)
  ---------------------------------------------------
  free  energy   TOTEN  =      -457.75051352 eV
  energy  without entropy=     -457.75051352  energy(sigma->0) =     -457.75051352
  in kB      -2.71585    -2.66461    -2.76056    -0.01081     0.00601     0.01667
  external pressure =       -2.71 kB  Pullay stress =        0.00 kB
 VOLUME and BASIS-vectors are now :
 -----------------------------------------------------------------------------
  energy-cutoff  :      600.00
  volume of cell :      624.67
      direct lattice vectors                 reciprocal lattice vectors
     4.664977543  0.010191614 -0.010302447     0.214444406 -0.035841130  0.001267480
     1.104260349  6.607809201  0.022796370    -0.000369983  0.151458982 -0.017699953
     0.276362281  2.370729442 20.280620317     0.000109352 -0.000188454  0.049328696
  length of vectors
     4.665000052  6.699481549 20.420585071     0.217422621  0.152490158  0.049329177

VASP's OUTCAR for BeO, relaxed in r2SCAN+D3(BJ)
  FREE ENERGIE OF THE ION-ELECTRON SYSTEM (eV)
  ---------------------------------------------------
  free  energy   TOTEN  =       -33.02239556 eV
  energy  without entropy=      -33.02239556  energy(sigma->0) =      -33.02239556
 Edisp (eV)   -0.41350
  in kB      -2.15902    -2.15902    -2.29721    -0.00000     0.00000     0.00000
  external pressure =       -2.21 kB  Pullay stress =        0.00 kB
 VOLUME and BASIS-vectors are now :
 -----------------------------------------------------------------------------
  energy-cutoff  :      600.00
  volume of cell :       27.21
      direct lattice vectors                 reciprocal lattice vectors
     2.684587662 -0.000000000  0.000000000     0.372496683  0.215061060 -0.000000000
    -1.342293831  2.324921114  0.000000000     0.000000000  0.430122121 -0.000000000
     0.000000000  0.000000000  4.359953835    -0.000000000 -0.000000000  0.229360227
  length of vectors
     2.684587662  2.684587662  4.359953835     0.430122121  0.430122121  0.229360227

VASP's OUTCAR for BeO, relaxed in r2SCAN+D4
  FREE ENERGIE OF THE ION-ELECTRON SYSTEM (eV)
  ---------------------------------------------------
  free  energy   TOTEN  =       -32.88249461 eV
  energy  without entropy=      -32.88249461  energy(sigma->0) =      -32.88249461
  Edisp (eV):   -0.27259
  in kB      -2.18717    -2.18717    -2.23465    -0.00000     0.00000     0.00000
  external pressure =       -2.20 kB  Pullay stress =        0.00 kB
 VOLUME and BASIS-vectors are now :
 -----------------------------------------------------------------------------
  energy-cutoff  :      600.00
  volume of cell :       27.29
      direct lattice vectors                 reciprocal lattice vectors
     2.687126667 -0.000000000  0.000000000     0.372144720  0.214857854  0.000000000
    -1.343563334  2.327119957  0.000000000     0.000000000  0.429715708  0.000000000
     0.000000000  0.000000000  4.363663771     0.000000000  0.000000000  0.229165227
  length of vectors
     2.687126667  2.687126667  4.363663771     0.429715708  0.429715708  0.229165227

VASP's OUTCAR for BeO, relaxed in r2SCAN+rVV10
  FREE ENERGIE OF THE ION-ELECTRON SYSTEM (eV)
  ---------------------------------------------------
  free  energy   TOTEN  =       -32.26728401 eV
  energy  without entropy=      -32.26728401  energy(sigma->0) =      -32.26728401
  in kB      -1.77813    -1.77813    -1.52232     0.00000     0.00000     0.00000
  external pressure =       -1.69 kB  Pullay stress =        0.00 kB
 VOLUME and BASIS-vectors are now :
 -----------------------------------------------------------------------------
  energy-cutoff  :      600.00
  volume of cell :       27.40
      direct lattice vectors                 reciprocal lattice vectors
     2.690705579  0.000000000  0.000000000     0.371649729  0.214572071 -0.000000000
    -1.345352789  2.330219385  0.000000000     0.000000000  0.429144143  0.000000000
     0.000000000  0.000000000  4.369847614     0.000000000 -0.000000000  0.228840932
  length of vectors
     2.690705579  2.690705579  4.369847614     0.429144143  0.429144143  0.228840932

VASP's OUTCAR for TiSe2O6, relaxed in r2SCAN+D3(BJ)
  FREE ENERGIE OF THE ION-ELECTRON SYSTEM (eV)
  ---------------------------------------------------
  free  energy   TOTEN  =      -190.87184850 eV
  energy  without entropy=     -190.87184850  energy(sigma->0) =     -190.87184850
 Edisp (eV)   -1.47323
  in kB      -4.26285    -4.03160    -4.27261     0.00000     0.00000    -0.13370
  external pressure =       -4.19 kB  Pullay stress =        0.00 kB
 VOLUME and BASIS-vectors are now :
 -----------------------------------------------------------------------------
  energy-cutoff  :      600.00
  volume of cell :      248.59
      direct lattice vectors                 reciprocal lattice vectors
    -4.736905179 -0.000000000  0.011884880    -0.211302221  0.000000000 -0.077290085
     2.315899262  0.000000000 -6.331402752    -0.000396642  0.000000000 -0.158087966
     0.000000000 -8.296435728 -0.000000000     0.000000000 -0.120533689  0.000000000
  length of vectors
     4.736920088  6.741665239  8.296435728     0.224994190  0.158088464  0.120533689

VASP's OUTCAR for TiSe2O6, relaxed in r2SCAN+D4
  FREE ENERGIE OF THE ION-ELECTRON SYSTEM (eV)
  ---------------------------------------------------
  free  energy   TOTEN  =      -190.77488049 eV
  energy  without entropy=     -190.77488049  energy(sigma->0) =     -190.77488049
  Edisp (eV):   -1.37319
  in kB      -4.44707    -4.21154    -4.47514     0.00000     0.00000    -0.17830
  external pressure =       -4.38 kB  Pullay stress =        0.00 kB
 VOLUME and BASIS-vectors are now :
 -----------------------------------------------------------------------------
  energy-cutoff  :      600.00
  volume of cell :      249.17
      direct lattice vectors                 reciprocal lattice vectors
    -4.740186300 -0.000000000  0.015842814    -0.211220862  0.000000000 -0.077400188
     2.322778188  0.000000000 -6.338734133    -0.000527918  0.000000000 -0.157953657
     0.000000000 -8.303056386 -0.000000000     0.000000000 -0.120437578  0.000000000
  length of vectors
     4.740212775  6.750914672  8.303056386     0.224955644  0.157954539  0.120437578

VASP's OUTCAR for TiSe2O6, relaxed in r2SCAN+rVV10
  FREE ENERGIE OF THE ION-ELECTRON SYSTEM (eV)
  ---------------------------------------------------
  free  energy   TOTEN  =      -185.92115790 eV
  energy  without entropy=     -185.92115790  energy(sigma->0) =     -185.92115790
  in kB      -3.56550    -3.95522    -3.56744     0.00000     0.00000     0.18925
  external pressure =       -3.70 kB  Pullay stress =        0.00 kB
 VOLUME and BASIS-vectors are now :
 -----------------------------------------------------------------------------
  energy-cutoff  :      600.00
  volume of cell :      247.17
      direct lattice vectors                 reciprocal lattice vectors
    -4.726985886  0.000000000 -0.003309336    -0.211497346 -0.000000000 -0.077063767
     2.299630091 -0.000000000 -6.311210591     0.000110900  0.000000000 -0.158407798
     0.000000000 -8.282855819  0.000000000    -0.000000000 -0.120731306  0.000000000
  length of vectors
     4.726987044  6.717118257  8.282855819     0.225099870  0.158407836  0.120731306

VASP's OUTCAR for BeSeO3, relaxed in r2SCAN+D3(BJ)
  FREE ENERGIE OF THE ION-ELECTRON SYSTEM (eV)
  ---------------------------------------------------
  free  energy   TOTEN  =      -362.24280629 eV
  energy  without entropy=     -362.24280629  energy(sigma->0) =     -362.24280629
 Edisp (eV)   -3.14706
  in kB      -2.23646    -1.96830    -2.34481     0.00000     0.00000     0.00000
  external pressure =       -2.18 kB  Pullay stress =        0.00 kB
 VOLUME and BASIS-vectors are now :
 -----------------------------------------------------------------------------
  energy-cutoff  :      600.00
  volume of cell :      470.66
      direct lattice vectors                 reciprocal lattice vectors
     6.744506017  0.000000000  0.000000000     0.148268828  0.000000000  0.000000000
     0.000000000  6.812981223  0.000000000     0.000000000  0.146778623  0.000000000
     0.000000000  0.000000000 10.242734853     0.000000000  0.000000000  0.097630175
  length of vectors
     6.744506017  6.812981223 10.242734853     0.148268828  0.146778623  0.097630175

VASP's OUTCAR for BeSeO3, relaxed in r2SCAN+D4
  FREE ENERGIE OF THE ION-ELECTRON SYSTEM (eV)
  ---------------------------------------------------
  free  energy   TOTEN  =      -362.16292174 eV
  energy  without entropy=     -362.16292174  energy(sigma->0) =     -362.16292174
  Edisp (eV):   -3.06194
  in kB      -2.29871    -1.96745    -2.42957     0.00000     0.00000     0.00000
  external pressure =       -2.23 kB  Pullay stress =        0.00 kB
 VOLUME and BASIS-vectors are now :
 -----------------------------------------------------------------------------
  energy-cutoff  :      600.00
  volume of cell :      471.46
      direct lattice vectors                 reciprocal lattice vectors
     6.751559649  0.000000000  0.000000000     0.148113925  0.000000000  0.000000000
     0.000000000  6.819086314  0.000000000     0.000000000  0.146647213  0.000000000
     0.000000000  0.000000000 10.240401708     0.000000000  0.000000000  0.097652419
  length of vectors
     6.751559649  6.819086314 10.240401708     0.148113925  0.146647213  0.097652419

VASP's OUTCAR for BeSeO3, relaxed in r2SCAN+rVV10
  FREE ENERGIE OF THE ION-ELECTRON SYSTEM (eV)
  ---------------------------------------------------
  free  energy   TOTEN  =      -353.33350656 eV
  energy  without entropy=     -353.33350656  energy(sigma->0) =     -353.33350656
  in kB      -2.69649    -0.85887    -0.78640    -0.00000     0.00000     0.00000
  external pressure =       -1.45 kB  Pullay stress =        0.00 kB
 VOLUME and BASIS-vectors are now :
 -----------------------------------------------------------------------------
  energy-cutoff  :      600.00
  volume of cell :      468.92
      direct lattice vectors                 reciprocal lattice vectors
     6.746226510  0.000000000  0.000000000     0.148231015  0.000000000  0.000000000
     0.000000000  6.772890391  0.000000000     0.000000000  0.147647451  0.000000000
     0.000000000  0.000000000 10.262811526     0.000000000  0.000000000  0.097439186
  length of vectors
     6.746226510  6.772890391 10.262811526     0.148231015  0.147647451  0.097439186

VASP's OUTCAR for TiO2, relaxed in r2SCAN+D3(BJ)
  FREE ENERGIE OF THE ION-ELECTRON SYSTEM (eV)
  ---------------------------------------------------
  free  energy   TOTEN  =       -75.13649565 eV
  energy  without entropy=      -75.13649565  energy(sigma->0) =      -75.13649565
 Edisp (eV)   -0.64808
  in kB     -11.20353   -11.20353   -10.67019     0.00000     0.00000     0.00000
  external pressure =      -11.03 kB  Pullay stress =        0.00 kB
 VOLUME and BASIS-vectors are now :
 -----------------------------------------------------------------------------
  energy-cutoff  :      600.00
  volume of cell :       67.83
      direct lattice vectors                 reciprocal lattice vectors
     0.000000000 -3.772064240  0.000000000     0.000000000 -0.265106832  0.104880110
    -3.772064240  0.000000000  0.000000000    -0.265106832 -0.000000000 -0.104880110
     1.886032120 -1.886032120 -4.767348151    -0.000000000 -0.000000000 -0.209760221
  length of vectors
     3.772064240  3.772064240  5.462768777     0.285099053  0.285099053  0.209760221

VASP's OUTCAR for TiO2, relaxed in r2SCAN+D4
  FREE ENERGIE OF THE ION-ELECTRON SYSTEM (eV)
  ---------------------------------------------------
  free  energy   TOTEN  =       -74.94847750 eV
  energy  without entropy=      -74.94847750  energy(sigma->0) =      -74.94847750
  Edisp (eV):   -0.45930
  in kB     -11.31922   -11.31922   -10.41504     0.00000     0.00000     0.00000
  external pressure =      -11.02 kB  Pullay stress =        0.00 kB
 VOLUME and BASIS-vectors are now :
 -----------------------------------------------------------------------------
  energy-cutoff  :      600.00
  volume of cell :       67.92
      direct lattice vectors                 reciprocal lattice vectors
     0.000000000 -3.770653130  0.000000000     0.000000000 -0.265206044  0.104658272
    -3.770653130  0.000000000  0.000000000    -0.265206044  0.000000000 -0.104658272
     1.885326565 -1.885326565 -4.777453229     0.000000000  0.000000000 -0.209316544
  length of vectors
     3.770653130  3.770653130  5.471103350     0.285109803  0.285109803  0.209316544

VASP's OUTCAR for TiO2, relaxed in r2SCAN+rVV10
  FREE ENERGIE OF THE ION-ELECTRON SYSTEM (eV)
  ---------------------------------------------------
  free  energy   TOTEN  =       -73.18216037 eV
  energy  without entropy=      -73.18216037  energy(sigma->0) =      -73.18216037
  in kB     -11.08111   -11.08111    -9.35400     0.00000     0.00000     0.00000
  external pressure =      -10.51 kB  Pullay stress =        0.00 kB
 VOLUME and BASIS-vectors are now :
 -----------------------------------------------------------------------------
  energy-cutoff  :      600.00
  volume of cell :       67.89
      direct lattice vectors                 reciprocal lattice vectors
     0.000000000 -3.775550603 -0.000000000    -0.000000000 -0.264862031  0.104987180
    -3.775550603  0.000000000 -0.000000000    -0.264862031  0.000000000 -0.104987180
     1.887775301 -1.887775301 -4.762486232     0.000000000  0.000000000 -0.209974360
  length of vectors
     3.775550603  3.775550603  5.459731338     0.284910869  0.284910869  0.209974360

VASP's OUTCAR for SeO2 gas, relaxed in r2SCAN+D3(BJ)
  FREE ENERGIE OF THE ION-ELECTRON SYSTEM (eV)
  ---------------------------------------------------
  free  energy   TOTEN  =       -27.31605844 eV
  energy  without entropy=      -27.31605844  energy(sigma->0) =      -27.31605844
 Edisp (eV)   -0.01006
  in kB      -0.03242    -0.03175    -0.04860    -0.00251    -0.01012    -0.00921
  external pressure =       -0.04 kB  Pullay stress =        0.00 kB
 VOLUME and BASIS-vectors are now :
 -----------------------------------------------------------------------------
  energy-cutoff  :      600.00
  volume of cell :     2122.99
      direct lattice vectors                 reciprocal lattice vectors
    12.695640000 -0.000000000 -0.000000000     0.078767199 -0.000000000 -0.000000000
     0.000000000 12.916250000  0.000000000     0.000000000  0.077421852 -0.000000000
     0.000000000  0.000000000 12.946640000     0.000000000 -0.000000000  0.077240118
  length of vectors
    12.695640000 12.916250000 12.946640000     0.078767199  0.077421852  0.077240118

VASP's OUTCAR for SeO2 gas, relaxed in r2SCAN+D4
  FREE ENERGIE OF THE ION-ELECTRON SYSTEM (eV)
  ---------------------------------------------------
  free  energy   TOTEN  =       -27.31687275 eV
  energy  without entropy=      -27.31687275  energy(sigma->0) =      -27.31687275
  Edisp (eV):   -0.01088
  in kB      -0.03278    -0.03215    -0.04906    -0.00276    -0.01030    -0.00920
  external pressure =       -0.04 kB  Pullay stress =        0.00 kB
 VOLUME and BASIS-vectors are now :
 -----------------------------------------------------------------------------
  energy-cutoff  :      600.00
  volume of cell :     2122.99
      direct lattice vectors                 reciprocal lattice vectors
    12.695640000 -0.000000000 -0.000000000     0.078767199 -0.000000000 -0.000000000
     0.000000000 12.916250000  0.000000000     0.000000000  0.077421852 -0.000000000
     0.000000000  0.000000000 12.946640000     0.000000000 -0.000000000  0.077240118
  length of vectors
    12.695640000 12.916250000 12.946640000     0.078767199  0.077421852  0.077240118

VASP's OUTCAR for SeO2 gas, relaxed in r2SCAN+rVV10
  FREE ENERGIE OF THE ION-ELECTRON SYSTEM (eV)
  ---------------------------------------------------
  free  energy   TOTEN  =       -26.50322650 eV
  energy  without entropy=      -26.50322650  energy(sigma->0) =      -26.50322650
  in kB      -0.03378    -0.03550    -0.05028    -0.00520    -0.01324    -0.01163
  external pressure =       -0.04 kB  Pullay stress =        0.00 kB
 VOLUME and BASIS-vectors are now :
 -----------------------------------------------------------------------------
  energy-cutoff  :      600.00
  volume of cell :     2122.99
      direct lattice vectors                 reciprocal lattice vectors
    12.695640000  0.000000000  0.000000000     0.078767199 -0.000000000 -0.000000000
     0.000000000 12.916250000 -0.000000000    -0.000000000  0.077421852  0.000000000
     0.000000000 -0.000000000 12.946640000    -0.000000000  0.000000000  0.077240118
  length of vectors
    12.695640000 12.916250000 12.946640000     0.078767199  0.077421852  0.077240118
